# Thermodynamic integration for F1-4: Cs5NaSb2O8

Its self-consistent runs, the preliminary ones and those for corrections included. Energies and band edges depend on the cutoff and k-points, and different programs and functionals share no zero
| Program | Functional | Cutoff (eV) | Cell | Å³/atom | k-points | Energy (eV) | Pressure (GPa) | Largest force (eV/Å) |
| --- | --- | --- | --- | --- | --- | --- | --- | --- |
| VASP | r2scan+rvv10 | 600 | Cs10Na2Sb4O16 | 22.338 | 10 | −519.29053 | −0.032 | 0.0338 |
| VASP | r2scan+rvv10 | 600 | Cs20Na4Sb8O32 | 25.768 | 3 | −1028.74258 | −0.774 | 4.6739 |
| VASP | r2scan+rvv10 | 600 | Cs10Na2Sb4O16 | 26.104 | 4 | −513.38506 | −1.615 | 4.1904 |
| VASP | r2scan+rvv10 | 600 | Cs20Na4Sb8O32 | 31.455 | 2 | −1019.13827 | −2.143 | 4.4409 |
| VASP | r2scan+rvv10 | 600 | Cs20Na4Sb8O32 | 22.712 | 3 | −1036.35072 | −0.120 | 2.4983 |
| VASP | r2scan+rvv10 | 600 | Cs10Na2Sb4O16 | 30.591 | 4 | −507.62750 | −0.877 | 8.4934 |
| VASP | r2scan+rvv10 | 600 | Cs20Na4Sb8O32 | 29.840 | 2 | −1020.47860 | −1.853 | 6.2037 |
| VASP | r2scan+rvv10 | 600 | Cs20Na4Sb8O32 | 25.182 | 3 | −1028.49515 | −0.241 | 5.4236 |
| VASP | r2scan+rvv10 | 600 | Cs10Na2Sb4O16 | 24.149 | 4 | −516.43396 | −0.621 | 3.2253 |
| VASP | r2scan+rvv10 | 600 | Cs20Na4Sb8O32 | 31.726 | 2 | −1020.00420 | −0.845 | 5.2107 |
| VASP | r2scan+rvv10 | 600 | Cs20Na4Sb8O32 | 24.332 | 3 | −1033.06525 | −0.802 | 5.6332 |
| VASP | r2scan+rvv10 | 600 | Cs10Na2Sb4O16 | 23.183 | 4 | −518.02753 | −0.838 | 2.5434 |
| VASP | r2scan+rvv10 | 600 | Cs20Na4Sb8O32 | 23.637 | 2 | −1033.99174 | −0.997 | 3.0533 |
| VASP | r2scan+rvv10 | 600 | Cs20Na4Sb8O32 | 33.246 | 3 | −1011.60141 | −1.862 | 7.7780 |
